# A search for the voltage window for S2: Ga2Sb5F21

Its self-consistent runs, the preliminary ones and those for corrections included. Energies and band edges depend on the cutoff and k-points, and different programs and functionals share no zero
| Program | Functional | Cutoff (eV) | Cell | Å³/atom | k-points | Energy (eV) | Pressure (GPa) | Largest force (eV/Å) |
| --- | --- | --- | --- | --- | --- | --- | --- | --- |
| VASP | r2scan+rvv10 (spin) | 500 | Ga2F6 | 11.514 | 13 | −62.15331 |  | 0.0477 |
| VASP | r2scan+rvv10 | 600 | Ga2F6 | 11.168 | 10 | −62.16987 | −0.005 | 0.0019 |
| VASP | r2scan+rvv10 | 600 | Ga2F6 | 11.168 | 32 | −62.17034 | −0.068 | 0.0022 |
| VASP | r2scan+rvv10 (spin) | 500 | Sb2F6 | 16.070 | 14 | −87.51770 |  | 0.1618 |
| VASP | r2scan+rvv10 | 600 | Sb2F6 | 15.510 | 12 | −87.50098 | 0.102 | 0.0138 |
| VASP | r2scan+rvv10 | 600 | Sb2F6 | 15.510 | 40 | −87.50166 | 0.023 | 0.0176 |
| VASP | r2scan+rvv10 (spin) | 500 | Li4Sb8F28 | 15.114 | 6 | −403.39636 |  | 0.0945 |
| VASP | r2scan+rvv10 | 600 | Li4Sb8F28 | 14.173 | 4 | −403.54698 | −0.049 | 0.0333 |
| VASP | r2scan+rvv10 | 600 | Li4Sb8F28 | 14.173 | 16 | −403.55018 | −0.120 | 0.0253 |
| VASP | r2scan+rvv10 (spin) | 500 | Li2Ga2F8 | 10.458 | 14 | −88.97449 |  | 0.1068 |
| VASP | r2scan+rvv10 | 600 | Li2Ga2F8 | 10.316 | 12 | −88.98530 | −0.063 | 0.0082 |
| VASP | r2scan+rvv10 | 600 | Li2Ga2F8 | 10.316 | 54 | −88.98543 | −0.234 | 0.0081 |
| VASP | r2scan+rvv10 (spin) | 500 | Li2Sb6F20 | 14.964 | 6 | −289.13818 |  | 0.1048 |
| VASP | r2scan+rvv10 | 600 | Li2Sb6F20 | 14.540 | 4 | −289.12457 | −0.057 | 0.0074 |
| VASP | r2scan+rvv10 | 600 | Li2Sb6F20 | 14.540 | 12 | −289.12474 | −0.052 | 0.0101 |
